# Phonons of TaSeBr9 in DFT: LuTa3SeBr22

Calculated with VASP (r²SCAN+rVV10) and phonopy.

## The displacements

| Run | Atom | Displacement (Å) | Energy above the undisplaced cell (meV) | Restoring force over displacement (eV/Å²) | Electronic steps |
| --- | --- | --- | --- | --- | --- |
| 1 | Se 1 | −0.0056 −0.0148 −0.0122 | 1.53 | 10.608 | 10 |
| 2 | Se 1 | −0.0136 0.0000 0.0147 | 2.35 | 10.363 | 10 |
| 3 | Br 5 | −0.0083 0.0000 −0.0182 | 0.37 | 3.151 | 10 |
| 4 | Br 5 | 0.0000 −0.0200 0.0000 | 1.18 | 5.574 | 10 |
| 5 | Br 5 | −0.0136 0.0000 0.0147 | 0.85 | 4.760 | 10 |
| 6 | Br 13 | −0.0056 −0.0148 −0.0122 | 0.85 | 5.375 | 11 |
| 7 | Br 13 | −0.0136 0.0000 0.0147 | 0.23 | 2.074 | 10 |
| 8 | Br 17 | −0.0056 −0.0148 −0.0122 | 0.18 | 1.443 | 10 |
| 9 | Br 17 | −0.0136 0.0000 0.0147 | 1.29 | 8.316 | 10 |
| 10 | Br 21 | −0.0056 −0.0148 −0.0122 | 1.06 | 4.053 | 10 |
| 11 | Br 21 | −0.0136 0.0000 0.0147 | 1.44 | 3.848 | 10 |
| 12 | Br 25 | −0.0083 0.0000 −0.0182 | 0.30 | 2.751 | 10 |
| 13 | Br 25 | 0.0000 −0.0200 0.0000 | 1.14 | 7.732 | 10 |
| 14 | Br 25 | −0.0136 0.0000 0.0147 | 1.72 | 6.893 | 10 |
| 15 | Br 33 | −0.0083 0.0000 −0.0182 | 0.46 | 4.366 | 10 |
| 16 | Br 33 | 0.0000 −0.0200 0.0000 | 0.90 | 6.283 | 10 |
| 17 | Br 33 | −0.0136 0.0000 0.0147 | 0.39 | 1.435 | 10 |
| 18 | Ta 41 | −0.0056 −0.0148 −0.0122 | 3.06 | 14.690 | 10 |
| 19 | Ta 41 | −0.0136 0.0000 0.0147 | 3.17 | 14.782 | 10 |
| 20 | Se 1 | 0.0056 0.0148 0.0122 | 2.60 | 10.065 | 10 |
| 21 | Se 1 | 0.0136 0.0000 −0.0147 | 1.88 | 10.818 | 10 |
| 22 | Br 5 | 0.0083 0.0000 0.0182 | 0.90 | 3.225 | 10 |
| 23 | Br 5 | 0.0000 0.0200 0.0000 | 1.10 | 5.797 | 10 |
| 24 | Br 5 | 0.0136 0.0000 −0.0147 | 1.09 | 4.945 | 10 |
| 25 | Br 13 | 0.0056 0.0148 0.0122 | 1.33 | 5.507 | 10 |
| 26 | Br 13 | 0.0136 0.0000 −0.0147 | 0.59 | 2.057 | 10 |
| 27 | Br 17 | 0.0056 0.0148 0.0122 | 0.40 | 1.467 | 10 |
| 28 | Br 17 | 0.0136 0.0000 −0.0147 | 2.17 | 9.004 | 10 |
| 29 | Br 21 | 0.0056 0.0148 0.0122 | 0.54 | 3.952 | 10 |
| 30 | Br 21 | 0.0136 0.0000 −0.0147 | 0.07 | 3.704 | 10 |
| 31 | Br 25 | 0.0083 0.0000 0.0182 | 0.81 | 2.793 | 10 |
| 32 | Br 25 | 0.0000 0.0200 0.0000 | 1.87 | 7.346 | 10 |
| 33 | Br 25 | 0.0136 0.0000 −0.0147 | 0.99 | 6.665 | 10 |
| 34 | Br 33 | 0.0083 0.0000 0.0182 | 1.26 | 4.213 | 10 |
| 35 | Br 33 | 0.0000 0.0200 0.0000 | 1.55 | 5.957 | 10 |
| 36 | Br 33 | 0.0136 0.0000 −0.0147 | 0.18 | 1.414 | 11 |
| 37 | Ta 41 | 0.0056 0.0148 0.0122 | 2.87 | 14.956 | 10 |
| 38 | Ta 41 | 0.0136 0.0000 −0.0147 | 2.70 | 14.550 | 10 |

## The run that the report quotes

```
DAV:   4    -0.758521090588E+03    0.12646E+00   -0.13199E-01  3544   0.109E+00    0.170E+00
DAV:   5    -0.758527217148E+03   -0.61266E-02   -0.44124E-02  3560   0.435E-01    0.786E-01
DAV:   6    -0.758527482727E+03   -0.26558E-03   -0.54984E-03  3688   0.144E-01    0.224E-01
DAV:   7    -0.758527418944E+03    0.63783E-04   -0.37945E-04  3776   0.463E-02    0.146E-01
DAV:   8    -0.758527422616E+03   -0.36715E-05   -0.56959E-05  3504   0.155E-02    0.275E-02
DAV:   9    -0.758527418095E+03    0.45208E-05   -0.43187E-06  2808   0.577E-03    0.179E-02
DAV:  10    -0.758527419387E+03   -0.12917E-05   -0.24743E-06  1960   0.307E-03
   1 F= -.75852742E+03 E0= -.75852742E+03  d E =-.214120E-15
```

```
  FREE ENERGIE OF THE ION-ELECTRON SYSTEM (eV)
  ---------------------------------------------------
  free  energy   TOTEN  =      -758.52741939 eV

  energy  without entropy=     -758.52741939  energy(sigma->0) =     -758.52741939
 POSITION                                       TOTAL-FORCE (eV/Angst)
 -----------------------------------------------------------------------------------
     -9.25777     -8.58714      4.12062         0.012054     -0.000000      0.011506
     -7.05411     -8.58714     -5.30673        -0.026111     -0.000000     -0.025604
     -3.78888     -2.86238     -4.07805         0.018476      0.000000      0.041529
     -5.99254     -2.86238      5.34930         0.016515      0.000000      0.041643
     -4.77118     -4.61584     -6.22128        -0.017037      0.002250     -0.004945
     -6.97484     -4.61584      3.20607        -0.014377      0.004201     -0.009703
     -8.27547    -10.34060      6.26385        -0.014766      0.041871      0.034148
     -6.07181    -10.34060     -3.16349         0.017624      0.001654      0.005267
     -8.27547     -6.83368      6.26385        -0.014766     -0.041871      0.034148
     -6.07181     -6.83368     -3.16349         0.017624     -0.001654      0.005267
     -4.77118     -1.10892     -6.22128        -0.017037     -0.002250     -0.004945
     -6.97484     -1.10892      3.20607        -0.014377     -0.004201     -0.009703
     -7.96008     -2.86238      0.24339        -0.021955      0.000000     -0.009162
     -1.43675     -2.86238      0.22211        -0.029261      0.000000     -0.011738
     -5.08657     -8.58714     -0.20082         0.028715     -0.000000      0.012976
    -11.60989     -8.58714     -0.17953        -0.015517     -0.000000     -0.006674
     -8.07952     -2.86238      6.46118        -0.022619      0.000000      0.001056
     -5.87585     -2.86238     -2.96617        -0.026965      0.000000      0.002288
     -4.96713     -8.58714     -6.41861         0.031561     -0.000000     -0.005726
     -7.17079     -8.58714      3.00874         0.022799     -0.000000     -0.003057
    -10.46734     -2.86238      3.29462         0.046670      0.000000     -0.002419
     -3.94402     -2.86238      3.27334         0.050242     -0.000000     -0.003226
     -2.57931     -8.58714     -3.25205        -0.053584      0.000000      0.019437
     -9.10263     -8.58714     -3.23076        -0.043847     -0.000000      0.001921
    -11.38363     -1.03832      0.37081         0.005082     -0.021252     -0.017355
     -4.86031     -1.03832      0.34952         0.009376     -0.015756     -0.020305
     -1.66301     -6.76308     -0.32824        -0.061382      0.064248      0.086649
     -8.18634     -6.76308     -0.30695        -0.005306     -0.021302      0.016224
     -1.66301    -10.41119     -0.32824        -0.061382     -0.064248      0.086649
     -8.18634    -10.41119     -0.30695        -0.005306      0.021302      0.016224
    -11.38363     -4.68644      0.37081         0.005082      0.021252     -0.017355
     -4.86031     -4.68644      0.34952         0.009376      0.015756     -0.020305
     -2.75865     -1.06398     -2.92700        -0.009340     -0.018508     -0.025070
     -9.28197     -1.06398     -2.90571        -0.010837     -0.017321     -0.017856
    -10.28799     -6.78874      2.96957         0.005328     -0.009281      0.010131
     -3.76467     -6.78874      2.94828         0.010344     -0.015188      0.015991
    -10.28799    -10.38553      2.96957         0.005328      0.009281      0.010131
     -3.76467    -10.38553      2.94828         0.010344      0.015188      0.015991
     -2.75865     -4.66078     -2.92700        -0.009340      0.018508     -0.025070
     -9.28197     -4.66078     -2.90571        -0.010837      0.017321     -0.017856
     -9.33644     -8.58714      7.89154         0.214009     -0.000000     -0.219345
     -7.11921     -8.58714     -1.55050        -0.002110     -0.000000     -0.002384
     -3.72378     -2.86238     -7.83427        -0.002076     -0.000000     -0.000781
     -5.92744     -2.86238      1.59307        -0.026411      0.000000      0.011406
 -----------------------------------------------------------------------------------
    total drift:                               -0.000125     -0.000000     -0.000117
```

## Frequencies at the wave vectors that the supercell holds, in THz

(0.500, 0.500, 0.000): 0.72 0.73 0.79 0.84 0.91 0.95 1.01 1.02 1.05 1.09 1.14 1.18 1.18 1.25 1.33 1.39 1.44 1.53 1.78 1.87 1.95 1.98 2.07 2.13 2.17 2.18 2.33 2.38 2.39 2.43 2.85 2.88 2.89 2.93 3.19 3.20 3.27 3.29 3.30 3.37 3.60 3.61 3.63 3.64 3.68 3.72 3.92 3.92 4.80 4.85 4.93 4.95 5.98 5.98 6.86 6.97 6.99 7.01 7.12 7.22 7.30 7.47 7.50 7.63 7.81 7.85

Further known sources of error: the phonons' missing dipole–dipole term.
